# Local structure and the atoms' vibrations: MnSnOF6, polymorph S7

The nominal charges in MnSnOF6 are Mn +4, Sn +4, O -2 and F -1.

Local structure and the atoms' vibrations of polymorph S7: near contacts, from the learned potential's harmonic phonons
| Pair | Contacts in the primitive cell | Mean length (Å) | Static variance (Å²) | Thermal σ² at 20 K (Å²) | At 300 K | Range of lengths (Å) | Range of σ² at 300 K |
| --- | --- | --- | --- | --- | --- | --- | --- |
| O–O | 2 | 1.200 | 0.0000 | 0.0013 | 0.0013 | 1.200 to 1.200 | 0.0013 to 0.0013 |
| Mn–F | 24 | 2.113 | 0.0003 | 0.0031 | 0.0059 | 2.093 to 2.134 | 0.0054 to 0.0065 |
| Sn–F | 24 | 1.957 | 0.0000 | 0.0019 | 0.0022 | 1.948 to 1.965 | 0.0022 to 0.0023 |

The atoms' vibrations in S7, where β is the reduced partition function ratio for a nominal isotope one unit heavier than the element's mean mass
| Element | Kinetic energy at 300 K (meV) | Mean force constant (N/m) | 1000 ln β per mass unit at 300 K | At 600 K |
| --- | --- | --- | --- | --- |
| O | 59.15 | 440 | 46.35 | 16.15 |
| F | 47.15 | 139 | 16.19 | 4.34 |
| Mn | 42.28 | 157 | 2.42 | 0.62 |
| Sn | 44.64 | 601 | 1.89 | 0.50 |

Limits and warnings
The motion is harmonic, so the peaks are symmetric. These values have no error bar of their own. In a shaken cell the potential's harmonic forces are 0.98 times r²SCAN+rVV10's (with moments over 0.3 μB pointing up on 2 O and 2 Mn and down on 2 O and 2 Mn, and U = 1.70 eV on Mn, from the calculation of U), and σ² goes as the inverse square root of that ratio when cold and as its inverse when hot.
The potential has no spins, so magnetic order, its heat capacity and its coupling to the lattice are left out.
In S7 79% of the rms force at 100 K isn't harmonic, so its values at that temperature and above are rough.
No separate long-range electric term is added to the phonons, so the splitting of longitudinal from transverse optical modes is missing at Γ and rough near it.

Wall time and hardware
The phonons, the pair distributions and the neutron spectra together, in the learned potential, for S7 (36 atoms in the cell): 68 s on one H100 and 20 CPU cores, both shared with up to five other calculations.
